# Thermal expansion and heat capacity: NaB4SbF16, polymorph S18

The nominal charges in NaB4SbF16 are Na +1, B +3, Sb +3 and F -1.

Thermal expansion and heat capacity of polymorph S18, from harmonic phonons in the learned potential
| At 300 K | Value | Error bar | The bar covers |
| --- | --- | --- | --- |
| Volume expansion, first order (10⁻⁶/K) | 144.1 | ±81.9 | supercell, mesh and strain; the two theories |
| Volume expansion, quasi-harmonic over volume (10⁻⁶/K) | 225.4 | ±89.3 | the two theories; the fit's range |
| Grüneisen parameter, αBV/Cv | 1.08 | ±0.62 | supercell, mesh and strain; the two theories |
| Cp (J/(K mol of atoms)) | 18.37 | ±0.91 | supercell, mesh and strain; the expansion's bar |
| Vibrational entropy (J/(K mol of atoms)) | 23.45 | ±0.04 | supercell, mesh and strain |
| Static bulk modulus (GPa) | 17.5 | ±0.1 | supercell, mesh and strain |
| Bulk modulus, quasi-harmonic over volume (GPa) | 11.3 | ±1.5 | the fit's range |
| Cp (J/(g K)) | 0.822 | ±0.041 | supercell, mesh and strain; the expansion's bar |
| Debye temperature of the hot limit, from the mean square frequency (K) | 1073 | not calculated | nothing |

Linear expansion of S18 at 300 K, to first order (10⁻⁶/K)
| Run | Along a | Along b | Along c | Least principal value | Middle | Greatest |
| --- | --- | --- | --- | --- | --- | --- |
| Main | 27.6 | 94.8 | 40.9 | −12.8 | 54.7 | 102.1 |
| Repeated with other settings | 33.7 | 96.4 | 37.3 | −3.8 | 47.5 | 111.2 |

Against temperature
| T (K) | Volume expansion, first order (10⁻⁶/K) | Volume expansion, quasi-harmonic over volume (10⁻⁶/K) | Cp, first order (J/(g K)) | Bulk modulus, quasi-harmonic over volume (GPa) |
| --- | --- | --- | --- | --- |
| 100 | 111.8 | 135.4 | 0.431 | 15.2 |
| 200 | 135.3 | 182.5 | 0.665 | 13.3 |
| 300 | 144.1 | 225.4 | 0.822 | 11.3 |

Sources of the error bar on the first-order volume expansion of S18, added in quadrature
| Source | Arithmetic | Change (10⁻⁶/K) |
| --- | --- | --- |
| supercell, mesh and strain | 154.81 − 144.12 | 10.69 |
| the two theories | 225.36 − 144.12 | 81.24 |

Limits and warnings
No bar covers anharmonicity beyond the quasi-harmonic level or the functional's error.
With the force constants interpolated between the supercell's own wave vectors, S18 has imaginary modes down to 0.29i THz, which are left out of any sum that meets them. At q = (1/18, −1/6, 1/18) in the conventional cell's reciprocal axes, interpolation gives 0.29i THz, and a supercell that holds that wave vector gives 0.50 THz. So that mode is an artefact of the interpolation.
In S18 56% of the rms force at 300 K isn't harmonic, so its values at that temperature and above are rough.
For Na in S18 43% of the rms force isn't harmonic at 100 K, so that element's motion is rough from there.
No separate long-range electric term is added to the phonons, so the splitting of longitudinal from transverse optical modes is missing at Γ and rough near it.
Values above room temperature assume that the phase survives.

Wall time and hardware
The relaxation and the phonons at rest, under strain and at each volume, with their tests, in the learned potential, for S18 (22 atoms in the cell): 87 s on one H100 and 20 CPU cores, both shared with up to five other calculations.


The route over volume fits a parabola to the phonons' free energy and entropy. On the same volumes, other polynomials give:
| T (K) | Fit | Volume expansion (10⁻⁶/K) | Bulk modulus (GPa) |
| --- | --- | --- | --- |
| 300 | Parabola, as above | 225.4 | 11.3 |
| 300 | Cubic | 267.7 | 9.5 |
| 300 | Quartic | 265.7 | 9.5 |
So these quasi-harmonic values hang on the fit's order, which no bar covers. The higher orders also follow the noise more, so they
  don't replace the parabola's.